# Powder patterns and thermal motion: KRb3Ca6Au2F18, polymorph S5

DFT here is VASP in r²SCAN+rVV10.

The nominal charges in KRb3Ca6Au2F18 are K +1, Rb +1, Ca +2, Au +1 and F -1.

Conventional cell of polymorph S5 at 300 K, from DFT's static cell and the learned potential's expansion by zero-point and thermal motion together
| Space group | a (Å) | b | c | α (°) | β | γ |
| --- | --- | --- | --- | --- | --- | --- |
| Pm | 12.249 | 3.578 | 22.627 | 90.0 | 91.4 | 90.0 |

Its highest X-ray peaks from 2θ = 3.1° to 70°, simulated for a wavelength of 1.5406 Å and lines 0.12° wide, each given by the reflection that adds the most at its top, and how far the learned potential's own cell would shift that
| h k l | d (Å) | 2θ (°) | Peak's height (highest = 100) | Shift in 2θ (°) |
| --- | --- | --- | --- | --- |
| 1 0 0 | 12.245 | 7.21 | 100 | −0.03 |
| 0 0 2 | 11.310 | 7.81 | 87 | 0.00 |
| 2 0 −6 | 3.246 | 27.45 | 80 | −0.05 |
| 2 0 6 | 3.175 | 28.08 | 87 | −0.02 |
| 1 1 −3 | 3.134 | 28.46 | 54 | −0.11 |
| 4 0 0 | 3.061 | 29.15 | 78 | −0.11 |

Mean square displacements in S5 at 300 K, in the learned potential (Å²)
| F | K | Ca | Rb | Au |
| --- | --- | --- | --- | --- |
| 0.0189 | 0.0164 | 0.0094 | 0.0151 | 0.0251 |

Limits and warnings
Texture, absorption, anomalous scattering and diffuse scattering are left out.
In S5 47% of the rms force at 600 K isn't harmonic, so its values at that temperature and above are rough.
For K in S5 40% of the rms force isn't harmonic at 300 K, so that element's motion is rough from there.
No separate long-range electric term is added to the phonons, so the splitting of longitudinal from transverse optical modes is missing at Γ and rough near it.
